# Powder patterns and thermal motion: VBSO3, polymorph S14

DFT here is VASP in r²SCAN+rVV10.

The nominal charges in VBSO3 are V +5, B +3, S -2 and O -2.

Conventional cell of polymorph S14 at 300 K, from DFT's static cell and the learned potential's expansion by zero-point and thermal motion together
| Space group | a (Å) | b | c | α (°) | β | γ |
| --- | --- | --- | --- | --- | --- | --- |
| P-1 | 6.153 | 10.362 | 10.799 | 96.4 | 97.1 | 104.8 |

Its highest X-ray peaks from 2θ = 3.1° to 70°, simulated for a wavelength of 1.5406 Å and lines 0.12° wide, each given by the reflection that adds the most at its top
| h k l | d (Å) | 2θ (°) | Peak's height (highest = 100) |
| --- | --- | --- | --- |
| 0 0 1 | 10.596 | 8.34 | 47 |
| −1 1 1 | 5.238 | 16.91 | 100 |
| 0 2 −1 | 4.768 | 18.60 | 92 |
| 0 2 −2 | 3.922 | 22.66 | 54 |
| 0 0 3 | 3.532 | 25.19 | 52 |
| 2 0 1 | 2.722 | 32.88 | 54 |

Mean square displacements in S14 at 300 K, in the learned potential (Å²)
| B | O | S | V |
| --- | --- | --- | --- |
| 0.0075 | 0.0118 | 0.0177 | 0.0063 |

Limits and warnings
Texture, absorption, anomalous scattering and diffuse scattering are left out.
The peaks' angles have no error bar, since the learned potential's relaxed structure is too far from DFT's for their lines to be compared.
The neutron pattern is the nuclei's alone, with no magnetic lines.
Neutrons are strongly absorbed by natural B, and that absorption is left out.
For these phonons DFT's structure of S14 was relaxed afresh in the learned potential, which changed it by 1.1% in volume and up to 0.51 Å in an atom's place. Only the thermal motion and expansion come from the result, which can differ from the search's structure too.
As relaxed in the potential, S14 has only the symmetry P1 within the tolerance used, so tensors' entries that DFT's P-1 forbids, and small differences between its equal sites, shouldn't be trusted.
In S14 50% of the rms force at 600 K isn't harmonic, so its values at that temperature and above are rough.
No separate long-range electric term is added to the phonons, so the splitting of longitudinal from transverse optical modes is missing at Γ and rough near it.
